# A comparison of methods: K2CrPdO5

The nominal charges in K2CrPdO5 are K +1, Cr +6, Pd +2 and O -2.

VASP's OUTCAR for polymorph S1, relaxed in r2SCAN+D3(BJ)
  FREE ENERGIE OF THE ION-ELECTRON SYSTEM (eV)
  ---------------------------------------------------
  free  energy   TOTEN  =      -405.83588486 eV
  energy  without entropy=     -405.83588486  energy(sigma->0) =     -405.83588486
 Edisp (eV)   -2.84110
  in kB      -4.66729    -4.74067    -4.73152     0.00000     0.00000    -0.10759
  external pressure =       -4.71 kB  Pullay stress =        0.00 kB
 VOLUME and BASIS-vectors are now :
 -----------------------------------------------------------------------------
  energy-cutoff  :      600.00
  volume of cell :      607.50
      direct lattice vectors                 reciprocal lattice vectors
     0.000000000 -5.580655984  0.000000000     0.000000000 -0.179190404  0.000000000
    -8.421571308 -0.000000000  0.017684134    -0.118788630 -0.000000000 -0.021879575
     2.381775652  0.000000000-12.931140913    -0.000162451 -0.000000000 -0.077362619
  length of vectors
     5.580655984  8.421589875 13.148660029     0.179190404  0.120786814  0.077362789

VASP's OUTCAR for polymorph S1, relaxed in r2SCAN+D4
  FREE ENERGIE OF THE ION-ELECTRON SYSTEM (eV)
  ---------------------------------------------------
  free  energy   TOTEN  =      -405.03064539 eV
  energy  without entropy=     -405.03064539  energy(sigma->0) =     -405.03064539
  Edisp (eV):   -2.00755
  in kB      -5.33291    -5.18164    -5.20035     0.00000     0.00000    -0.16316
  external pressure =       -5.24 kB  Pullay stress =        0.00 kB
 VOLUME and BASIS-vectors are now :
 -----------------------------------------------------------------------------
  energy-cutoff  :      600.00
  volume of cell :      614.90
      direct lattice vectors                 reciprocal lattice vectors
     0.000000000 -5.589362256  0.000000000     0.000000000 -0.178911288  0.000000000
    -8.459376679  0.000000000  0.034702794    -0.118302203  0.000000000 -0.021983689
     2.418490821  0.000000000-13.014775868    -0.000315443  0.000000000 -0.076894363
  length of vectors
     5.589362256  8.459447859 13.237578659     0.178911288  0.120327444  0.076895010

VASP's OUTCAR for polymorph S1, relaxed in r2SCAN+rVV10
  FREE ENERGIE OF THE ION-ELECTRON SYSTEM (eV)
  ---------------------------------------------------
  free  energy   TOTEN  =      -393.00985113 eV
  energy  without entropy=     -393.00985113  energy(sigma->0) =     -393.00985113
  in kB      -5.08205    -5.16951    -5.27843     0.00000     0.00000     0.11396
  external pressure =       -5.18 kB  Pullay stress =        0.00 kB
 VOLUME and BASIS-vectors are now :
 -----------------------------------------------------------------------------
  energy-cutoff  :      600.00
  volume of cell :      603.39
      direct lattice vectors                 reciprocal lattice vectors
    -0.000000000 -5.569570802  0.000000000    -0.000000000 -0.179547049  0.000000000
    -8.397513753  0.000000000 -0.043865359    -0.118966410  0.000000000 -0.022293999
     2.415270290 -0.000000000-12.888492396     0.000404896 -0.000000000 -0.077512717
  length of vectors
     5.569570802  8.397628320 13.112847396     0.179547049  0.121037305  0.077513775

VASP's OUTCAR for polymorph S2, relaxed in r2SCAN+D3(BJ)
  FREE ENERGIE OF THE ION-ELECTRON SYSTEM (eV)
  ---------------------------------------------------
  free  energy   TOTEN  =      -405.76512171 eV
  energy  without entropy=     -405.76512171  energy(sigma->0) =     -405.76512171
 Edisp (eV)   -2.83644
  in kB      -5.40454    -5.67229    -5.69147     0.03820     0.00438     0.14171
  external pressure =       -5.59 kB  Pullay stress =        0.00 kB
 VOLUME and BASIS-vectors are now :
 -----------------------------------------------------------------------------
  energy-cutoff  :      600.00
  volume of cell :      608.18
      direct lattice vectors                 reciprocal lattice vectors
     5.533971080  0.005159219  0.012492992     0.180741987 -0.010103121 -0.013512069
     0.465308068  8.342779087 -0.013869429    -0.000063079  0.119831836 -0.021545152
     1.117143876  2.368859164 13.172071392    -0.000171490  0.000135758  0.075908333
  length of vectors
     5.533987587  8.355756510 13.429928106     0.181527725  0.121753301  0.075908649

VASP's OUTCAR for polymorph S2, relaxed in r2SCAN+D4
  FREE ENERGIE OF THE ION-ELECTRON SYSTEM (eV)
  ---------------------------------------------------
  free  energy   TOTEN  =      -404.95965098 eV
  energy  without entropy=     -404.95965098  energy(sigma->0) =     -404.95965098
  Edisp (eV):   -2.01044
  in kB      -4.35710    -4.46487    -4.42642    -0.06813     0.06003     0.04490
  external pressure =       -4.42 kB  Pullay stress =        0.00 kB
 VOLUME and BASIS-vectors are now :
 -----------------------------------------------------------------------------
  energy-cutoff  :      600.00
  volume of cell :      612.90
      direct lattice vectors                 reciprocal lattice vectors
     5.544972224  0.003327969  0.010673848     0.180375347 -0.009991643 -0.013400948
     0.463464334  8.368483416 -0.001295377    -0.000030001  0.119494272 -0.021671387
     1.114177792  2.396075016 13.210221044    -0.000145746  0.000019791  0.075707663
  length of vectors
     5.544983496  8.381307508 13.471915515     0.181148238  0.121443530  0.075707806

VASP's OUTCAR for polymorph S2, relaxed in r2SCAN+rVV10
  FREE ENERGIE OF THE ION-ELECTRON SYSTEM (eV)
  ---------------------------------------------------
  free  energy   TOTEN  =      -392.94434894 eV
  energy  without entropy=     -392.94434894  energy(sigma->0) =     -392.94434894
  in kB      -4.25125    -3.76447    -3.89836     0.10810    -0.12701    -0.07047
  external pressure =       -3.97 kB  Pullay stress =        0.00 kB
 VOLUME and BASIS-vectors are now :
 -----------------------------------------------------------------------------
  energy-cutoff  :      600.00
  volume of cell :      602.60
      direct lattice vectors                 reciprocal lattice vectors
     5.520315894 -0.000191648 -0.010060276     0.181124205 -0.009957329 -0.013445639
     0.456723237  8.299875155  0.005879028    -0.000035361  0.120501056 -0.021699022
     1.106532105  2.368616675 13.151822253     0.000138564 -0.000061482  0.076034506
  length of vectors
     5.520325064  8.312433955 13.409145642     0.181895330  0.122439182  0.076034657

VASP's OUTCAR for polymorph S3, relaxed in r2SCAN+D3(BJ)
  FREE ENERGIE OF THE ION-ELECTRON SYSTEM (eV)
  ---------------------------------------------------
  free  energy   TOTEN  =      -405.74122188 eV
  energy  without entropy=     -405.74122188  energy(sigma->0) =     -405.74122188
 Edisp (eV)   -2.85616
  in kB      -4.82164    -4.71518    -4.76115     0.02211     0.06572    -0.03196
  external pressure =       -4.77 kB  Pullay stress =        0.00 kB
 VOLUME and BASIS-vectors are now :
 -----------------------------------------------------------------------------
  energy-cutoff  :      600.00
  volume of cell :      604.28
      direct lattice vectors                 reciprocal lattice vectors
     5.547827278  0.000693561 -0.002321047     0.180252768 -0.010619722  0.001661646
     0.490916042  8.333416628  0.005772362    -0.000024342  0.120015696 -0.022321386
     0.022734929  2.431280902 13.072275737     0.000032016 -0.000054881  0.076507926
  length of vectors
     5.547827807  8.347865869 13.296467074     0.180572977  0.122073798  0.076507952

VASP's OUTCAR for polymorph S3, relaxed in r2SCAN+D4
  FREE ENERGIE OF THE ION-ELECTRON SYSTEM (eV)
  ---------------------------------------------------
  free  energy   TOTEN  =      -404.92955305 eV
  energy  without entropy=     -404.92955305  energy(sigma->0) =     -404.92955305
  Edisp (eV):   -2.02074
  in kB      -4.06004    -4.09920    -4.08965    -0.04591     0.06644    -0.04182
  external pressure =       -4.08 kB  Pullay stress =        0.00 kB
 VOLUME and BASIS-vectors are now :
 -----------------------------------------------------------------------------
  energy-cutoff  :      600.00
  volume of cell :      610.07
      direct lattice vectors                 reciprocal lattice vectors
     5.560957778  0.001485439 -0.003528711     0.179829055 -0.010600583  0.001710575
     0.493264793  8.370546021  0.017143028    -0.000046154  0.119515165 -0.022424217
     0.020297220  2.460085758 13.111566583     0.000048458 -0.000159116  0.076298316
  length of vectors
     5.560959096  8.385084658 13.340375263     0.180149348  0.121600667  0.076298498

VASP's OUTCAR for polymorph S3, relaxed in r2SCAN+rVV10
  FREE ENERGIE OF THE ION-ELECTRON SYSTEM (eV)
  ---------------------------------------------------
  free  energy   TOTEN  =      -392.92127383 eV
  energy  without entropy=     -392.92127383  energy(sigma->0) =     -392.92127383
  in kB      -5.13920    -5.18470    -5.23720    -0.05895    -0.02428    -0.03293
  external pressure =       -5.19 kB  Pullay stress =        0.00 kB
 VOLUME and BASIS-vectors are now :
 -----------------------------------------------------------------------------
  energy-cutoff  :      600.00
  volume of cell :      600.49
      direct lattice vectors                 reciprocal lattice vectors
     5.533734473 -0.004713060 -0.006934670     0.180702314 -0.010777534  0.001358233
     0.495703788  8.310732264 -0.004140928     0.000074510  0.120310780 -0.022310101
     0.046260636  2.420939073 13.055454867     0.000096007  0.000032435  0.076589981
  length of vectors
     5.533740825  8.325503598 13.278101816     0.181028523  0.122361881  0.076590048

VASP's OUTCAR for polymorph S6, relaxed in r2SCAN+D3(BJ)
  FREE ENERGIE OF THE ION-ELECTRON SYSTEM (eV)
  ---------------------------------------------------
  free  energy   TOTEN  =      -405.67388299 eV
  energy  without entropy=     -405.67388299  energy(sigma->0) =     -405.67388299
 Edisp (eV)   -2.81536
  in kB      -4.87925    -5.04710    -5.01468    -0.01454     0.01414     0.00347
  external pressure =       -4.98 kB  Pullay stress =        0.00 kB
 VOLUME and BASIS-vectors are now :
 -----------------------------------------------------------------------------
  energy-cutoff  :      600.00
  volume of cell :      613.32
      direct lattice vectors                 reciprocal lattice vectors
     5.497482505 -0.000270252  0.003205773     0.181899624  0.008628539  0.003846284
    -0.399493192  8.425004645 -0.007232230    -0.000007386  0.118713410  0.022673402
    -0.160057589 -2.529542435 13.244127190    -0.000044033  0.000062737  0.075516615
  length of vectors
     5.497483446  8.434473924 13.484476570     0.182144774  0.120859244  0.075516654

VASP's OUTCAR for polymorph S6, relaxed in r2SCAN+D4
  FREE ENERGIE OF THE ION-ELECTRON SYSTEM (eV)
  ---------------------------------------------------
  free  energy   TOTEN  =      -404.87355373 eV
  energy  without entropy=     -404.87355373  energy(sigma->0) =     -404.87355373
  Edisp (eV):   -1.98841
  in kB      -4.87127    -5.01390    -5.17292     0.00702    -0.08329    -0.00783
  external pressure =       -5.02 kB  Pullay stress =        0.00 kB
 VOLUME and BASIS-vectors are now :
 -----------------------------------------------------------------------------
  energy-cutoff  :      600.00
  volume of cell :      620.25
      direct lattice vectors                 reciprocal lattice vectors
     5.514034069  0.000280628  0.005416547     0.181351288  0.008574056  0.003768958
    -0.399852043  8.464365204 -0.015987807    -0.000028326  0.118183913  0.022712965
    -0.155488272 -2.554875723 13.293764648    -0.000073926  0.000138641  0.075249017
  length of vectors
     5.514036737  8.473819420 13.537937253     0.181592976  0.120346653  0.075249181

VASP's OUTCAR for polymorph S6, relaxed in r2SCAN+rVV10
  FREE ENERGIE OF THE ION-ELECTRON SYSTEM (eV)
  ---------------------------------------------------
  free  energy   TOTEN  =      -392.84227625 eV
  energy  without entropy=     -392.84227625  energy(sigma->0) =     -392.84227625
  in kB      -4.83254    -4.59500    -4.66556    -0.04213    -0.07706     0.00563
  external pressure =       -4.70 kB  Pullay stress =        0.00 kB
 VOLUME and BASIS-vectors are now :
 -----------------------------------------------------------------------------
  energy-cutoff  :      600.00
  volume of cell :      607.41
      direct lattice vectors                 reciprocal lattice vectors
     5.482505643  0.007782009 -0.028552443     0.182401799  0.008879156  0.003081684
    -0.409508064  8.385796349  0.076651786    -0.000045587  0.119030503  0.023688566
    -0.095047007 -2.624591614 13.187887051     0.000395174 -0.000672616  0.075696146
  length of vectors
     5.482585515  8.396139158 13.446853905     0.182643786  0.121364785  0.075700165

VASP's OUTCAR for polymorph S10, relaxed in r2SCAN+D3(BJ)
  FREE ENERGIE OF THE ION-ELECTRON SYSTEM (eV)
  ---------------------------------------------------
  free  energy   TOTEN  =      -405.60186401 eV
  energy  without entropy=     -405.60186401  energy(sigma->0) =     -405.60186401
 Edisp (eV)   -2.80533
  in kB      -4.53055    -4.61642    -4.59270     0.00612    -0.01884     0.02790
  external pressure =       -4.58 kB  Pullay stress =        0.00 kB
 VOLUME and BASIS-vectors are now :
 -----------------------------------------------------------------------------
  energy-cutoff  :      600.00
  volume of cell :      614.65
      direct lattice vectors                 reciprocal lattice vectors
     5.469789341  0.003230660  0.006754520     0.182838365 -0.006433214 -0.009853383
     0.293728722  8.344448839  0.002360130    -0.000036476  0.119849293 -0.027784985
     0.835725495  3.122763484 13.468803738    -0.000091686 -0.000017775  0.074255454
  length of vectors
     5.469794465  8.349617270 13.851309072     0.183216656  0.123027882  0.074255512

VASP's OUTCAR for polymorph S10, relaxed in r2SCAN+D4
  FREE ENERGIE OF THE ION-ELECTRON SYSTEM (eV)
  ---------------------------------------------------
  free  energy   TOTEN  =      -404.80502987 eV
  energy  without entropy=     -404.80502987  energy(sigma->0) =     -404.80502987
  Edisp (eV):   -1.98539
  in kB      -4.53944    -4.56016    -4.66018     0.00733     0.01414     0.02819
  external pressure =       -4.59 kB  Pullay stress =        0.00 kB
 VOLUME and BASIS-vectors are now :
 -----------------------------------------------------------------------------
  energy-cutoff  :      600.00
  volume of cell :      620.67
      direct lattice vectors                 reciprocal lattice vectors
     5.482501878  0.006405745  0.010263074     0.182424684 -0.006501346 -0.009940910
     0.299231135  8.385414722  0.007108403    -0.000087366  0.119281352 -0.027779242
     0.848066257  3.145868974 13.505386823    -0.000138583 -0.000057842  0.074066704
  length of vectors
     5.482515226  8.390755023 13.892846404     0.182810980  0.122473405  0.074066856

VASP's OUTCAR for polymorph S10, relaxed in r2SCAN+rVV10
  FREE ENERGIE OF THE ION-ELECTRON SYSTEM (eV)
  ---------------------------------------------------
  free  energy   TOTEN  =      -392.76997853 eV
  energy  without entropy=     -392.76997853  energy(sigma->0) =     -392.76997853
  in kB      -5.31811    -4.86181    -5.02997     0.01717     0.00223     0.05680
  external pressure =       -5.07 kB  Pullay stress =        0.00 kB
 VOLUME and BASIS-vectors are now :
 -----------------------------------------------------------------------------
  energy-cutoff  :      600.00
  volume of cell :      611.11
      direct lattice vectors                 reciprocal lattice vectors
     5.464551904 -0.008405410  0.003142006     0.182992863 -0.006653195 -0.009522271
     0.301336117  8.314333084 -0.018327257     0.000201029  0.120205092 -0.028059376
     0.813578444  3.136681861 13.443231238    -0.000042496  0.000165432  0.074350850
  length of vectors
     5.464559272  8.319812136 13.828273540     0.183361191  0.123436757  0.074351046

VASP's OUTCAR for polymorph S4, relaxed in r2SCAN+D3(BJ)
  FREE ENERGIE OF THE ION-ELECTRON SYSTEM (eV)
  ---------------------------------------------------
  free  energy   TOTEN  =      -405.71938875 eV
  energy  without entropy=     -405.71938875  energy(sigma->0) =     -405.71938875
 Edisp (eV)   -2.83899
  in kB      -4.30950    -4.41242    -4.25395    -0.01750     0.02548    -0.00827
  external pressure =       -4.33 kB  Pullay stress =        0.00 kB
 VOLUME and BASIS-vectors are now :
 -----------------------------------------------------------------------------
  energy-cutoff  :      600.00
  volume of cell :      608.09
      direct lattice vectors                 reciprocal lattice vectors
     5.597936963  0.001623401  0.001639173     0.178646953 -0.007739366 -0.025511013
     0.366140626  8.437593987  0.004244387    -0.000027660  0.118529932 -0.022928472
     1.946647963  2.491211440 12.876099058    -0.000022733 -0.000038086  0.077674079
  length of vectors
     5.597937438  8.445535463 13.258563259     0.180625146  0.120727215  0.077674092

VASP's OUTCAR for polymorph S4, relaxed in r2SCAN+D4
  FREE ENERGIE OF THE ION-ELECTRON SYSTEM (eV)
  ---------------------------------------------------
  free  energy   TOTEN  =      -404.91197916 eV
  energy  without entropy=     -404.91197916  energy(sigma->0) =     -404.91197916
  Edisp (eV):   -2.00276
  in kB      -5.14881    -5.22834    -5.02835     0.04046     0.00999    -0.01832
  external pressure =       -5.14 kB  Pullay stress =        0.00 kB
 VOLUME and BASIS-vectors are now :
 -----------------------------------------------------------------------------
  energy-cutoff  :      600.00
  volume of cell :      615.94
      direct lattice vectors                 reciprocal lattice vectors
     5.624359992  0.002488599  0.003089381     0.177815426 -0.007714923 -0.025496742
     0.369160014  8.487079916  0.006478300    -0.000039561  0.117845361 -0.022905796
     1.959535752  2.509335651 12.906604080    -0.000042543 -0.000057304  0.077497315
  length of vectors
     5.624361391  8.495107215 13.293493696     0.179799693  0.120050848  0.077497348

VASP's OUTCAR for polymorph S4, relaxed in r2SCAN+rVV10
  FREE ENERGIE OF THE ION-ELECTRON SYSTEM (eV)
  ---------------------------------------------------
  free  energy   TOTEN  =      -392.89392260 eV
  energy  without entropy=     -392.89392260  energy(sigma->0) =     -392.89392260
  in kB      -4.86645    -4.75572    -4.77853    -0.01238     0.02003    -0.03502
  external pressure =       -4.80 kB  Pullay stress =        0.00 kB
 VOLUME and BASIS-vectors are now :
 -----------------------------------------------------------------------------
  energy-cutoff  :      600.00
  volume of cell :      603.78
      direct lattice vectors                 reciprocal lattice vectors
     5.585684079  0.002920607 -0.000321618     0.179031629 -0.007644162 -0.025511443
     0.358502324  8.410319945 -0.004178268    -0.000063488  0.118892837 -0.022967181
     1.937347709  2.483635902 12.851534777     0.000004460  0.000038463  0.077803613
  length of vectors
     5.585684852  8.417958360 13.231920102     0.181001633  0.121090884  0.077803622

VASP's OUTCAR for polymorph S5, relaxed in r2SCAN+D3(BJ)
  FREE ENERGIE OF THE ION-ELECTRON SYSTEM (eV)
  ---------------------------------------------------
  free  energy   TOTEN  =      -405.66802143 eV
  energy  without entropy=     -405.66802143  energy(sigma->0) =     -405.66802143
 Edisp (eV)   -2.78784
  in kB      -4.26596    -4.31999    -4.24710     0.00000     0.00000     0.01878
  external pressure =       -4.28 kB  Pullay stress =        0.00 kB
 VOLUME and BASIS-vectors are now :
 -----------------------------------------------------------------------------
  energy-cutoff  :      600.00
  volume of cell :      619.87
      direct lattice vectors                 reciprocal lattice vectors
    -0.000000000 -5.507695011  0.000000000     0.000000000 -0.181564157  0.000000000
    -8.489772130 -0.000000000  0.017616024    -0.117838687  0.000000000 -0.024046100
     2.706297568  0.000000000-13.262298405    -0.000156523  0.000000000 -0.075433652
  length of vectors
     5.507695011  8.489790406 13.535605103     0.181564157  0.120267082  0.075433814

VASP's OUTCAR for polymorph S5, relaxed in r2SCAN+D4
  FREE ENERGIE OF THE ION-ELECTRON SYSTEM (eV)
  ---------------------------------------------------
  free  energy   TOTEN  =      -404.87749017 eV
  energy  without entropy=     -404.87749017  energy(sigma->0) =     -404.87749017
  Edisp (eV):   -1.96140
  in kB      -4.85650    -5.04312    -5.10650     0.00000     0.00000    -0.18124
  external pressure =       -5.00 kB  Pullay stress =        0.00 kB
 VOLUME and BASIS-vectors are now :
 -----------------------------------------------------------------------------
  energy-cutoff  :      600.00
  volume of cell :      629.33
      direct lattice vectors                 reciprocal lattice vectors
    -0.000000000 -5.535921829  0.000000000     0.000000000 -0.180638389  0.000000000
    -8.536062014 -0.000000000  0.028595319    -0.117230725  0.000000000 -0.024085601
     2.738093163  0.000000000-13.326993398    -0.000251538  0.000000000 -0.075087359
  length of vectors
     5.535921829  8.536109911 13.605363178     0.180638389  0.119679401  0.075087780

VASP's OUTCAR for polymorph S5, relaxed in r2SCAN+rVV10
  FREE ENERGIE OF THE ION-ELECTRON SYSTEM (eV)
  ---------------------------------------------------
  free  energy   TOTEN  =      -392.82669357 eV
  energy  without entropy=     -392.82669357  energy(sigma->0) =     -392.82669357
  in kB      -4.47965    -4.48620    -4.44925     0.00000     0.00000     0.02258
  external pressure =       -4.47 kB  Pullay stress =        0.00 kB
 VOLUME and BASIS-vectors are now :
 -----------------------------------------------------------------------------
  energy-cutoff  :      600.00
  volume of cell :      613.70
      direct lattice vectors                 reciprocal lattice vectors
     0.000000000 -5.483814911  0.000000000    -0.000000000 -0.182354805  0.000000000
    -8.454303358  0.000000000 -0.042908511    -0.118158933 -0.000000000 -0.024436583
     2.734706930 -0.000000000-13.223209233     0.000383419  0.000000000 -0.075545312
  length of vectors
     5.483814911  8.454412245 13.503032415     0.182354805  0.120659355  0.075546285

VASP's OUTCAR for polymorph S9, relaxed in r2SCAN+D3(BJ)
  FREE ENERGIE OF THE ION-ELECTRON SYSTEM (eV)
  ---------------------------------------------------
  free  energy   TOTEN  =      -405.62673591 eV
  energy  without entropy=     -405.62673591  energy(sigma->0) =     -405.62673591
 Edisp (eV)   -2.80762
  in kB      -5.07170    -5.05417    -5.16746     0.08600    -0.02382     0.00579
  external pressure =       -5.10 kB  Pullay stress =        0.00 kB
 VOLUME and BASIS-vectors are now :
 -----------------------------------------------------------------------------
  energy-cutoff  :      600.00
  volume of cell :      614.22
      direct lattice vectors                 reciprocal lattice vectors
     5.520477676  0.006743590  0.001440230     0.181141340  0.001140466  0.003879702
    -0.052643152  8.385030673 -0.006956252    -0.000152372  0.119280381  0.025541725
    -0.266353965 -2.842171562 13.271410871    -0.000019738  0.000062397  0.075362906
  length of vectors
     5.520481982  8.385198810 13.574948624     0.181186472  0.121984475  0.075362934

VASP's OUTCAR for polymorph S9, relaxed in r2SCAN+D4
  FREE ENERGIE OF THE ION-ELECTRON SYSTEM (eV)
  ---------------------------------------------------
  free  energy   TOTEN  =      -404.82898550 eV
  energy  without entropy=     -404.82898550  energy(sigma->0) =     -404.82898550
  Edisp (eV):   -1.98345
  in kB      -5.44627    -5.40948    -5.61325     0.18998    -0.12835     0.07697
  external pressure =       -5.49 kB  Pullay stress =        0.00 kB
 VOLUME and BASIS-vectors are now :
 -----------------------------------------------------------------------------
  energy-cutoff  :      600.00
  volume of cell :      621.72
      direct lattice vectors                 reciprocal lattice vectors
     5.536032130  0.013664319  0.005930027     0.180628547  0.000915277  0.003719044
    -0.042337066  8.429434941 -0.018280989    -0.000320366  0.118685819  0.025597871
    -0.259860121 -2.875398501 13.328677782    -0.000080802  0.000162377  0.075059651
  length of vectors
     5.536052169  8.429561082 13.637781904     0.180669148  0.121415309  0.075059870

VASP's OUTCAR for polymorph S9, relaxed in r2SCAN+rVV10
  FREE ENERGIE OF THE ION-ELECTRON SYSTEM (eV)
  ---------------------------------------------------
  free  energy   TOTEN  =      -392.79715006 eV
  energy  without entropy=     -392.79715006  energy(sigma->0) =     -392.79715006
  in kB      -4.75042    -4.32471    -4.50121    -0.05683     0.01397     0.00585
  external pressure =       -4.53 kB  Pullay stress =        0.00 kB
 VOLUME and BASIS-vectors are now :
 -----------------------------------------------------------------------------
  energy-cutoff  :      600.00
  volume of cell :      607.54
      direct lattice vectors                 reciprocal lattice vectors
     5.506778539 -0.014940580 -0.013433333     0.181605248  0.000861824  0.003499377
    -0.040016279  8.341574881  0.022345964     0.000388115  0.119814068  0.025844217
    -0.241195388 -2.850644485 13.219240675     0.000183890 -0.000201659  0.075607179
  length of vectors
     5.506815191  8.341700794 13.525260560     0.181641005  0.122570327  0.075607671

VASP's OUTCAR for polymorph S8, relaxed in r2SCAN+D3(BJ)
  FREE ENERGIE OF THE ION-ELECTRON SYSTEM (eV)
  ---------------------------------------------------
  free  energy   TOTEN  =      -405.64069414 eV
  energy  without entropy=     -405.64069414  energy(sigma->0) =     -405.64069414
 Edisp (eV)   -2.84553
  in kB      -4.83278    -4.81109    -4.89087    -0.06333     0.03088     0.01664
  external pressure =       -4.84 kB  Pullay stress =        0.00 kB
 VOLUME and BASIS-vectors are now :
 -----------------------------------------------------------------------------
  energy-cutoff  :      600.00
  volume of cell :      606.66
      direct lattice vectors                 reciprocal lattice vectors
     5.539504444 -0.003194404 -0.000145733     0.180518506 -0.005235252 -0.001457635
     0.242639670  8.364882790  0.005957348     0.000068440  0.119559082 -0.019188956
     0.166670211  2.101399122 13.093612411     0.000001978 -0.000054455  0.076381832
  length of vectors
     5.539505367  8.368403288 13.262214868     0.180600286  0.121089202  0.076381851

VASP's OUTCAR for polymorph S8, relaxed in r2SCAN+D4
  FREE ENERGIE OF THE ION-ELECTRON SYSTEM (eV)
  ---------------------------------------------------
  free  energy   TOTEN  =      -404.83346495 eV
  energy  without entropy=     -404.83346495  energy(sigma->0) =     -404.83346495
  Edisp (eV):   -2.01361
  in kB      -4.95621    -5.04897    -5.18400    -0.11378     0.02235     0.07809
  external pressure =       -5.06 kB  Pullay stress =        0.00 kB
 VOLUME and BASIS-vectors are now :
 -----------------------------------------------------------------------------
  energy-cutoff  :      600.00
  volume of cell :      612.91
      direct lattice vectors                 reciprocal lattice vectors
     5.552974400 -0.004625368  0.003749056     0.180080434 -0.005164766 -0.001580948
     0.241082430  8.404664310  0.003860258     0.000112004  0.118987110 -0.019097621
     0.175750750  2.107761195 13.133368692    -0.000051439 -0.000033499  0.076147992
  length of vectors
     5.552977592  8.408122133 13.302590679     0.180161419  0.120510017  0.076148016

VASP's OUTCAR for polymorph S8, relaxed in r2SCAN+rVV10
  FREE ENERGIE OF THE ION-ELECTRON SYSTEM (eV)
  ---------------------------------------------------
  free  energy   TOTEN  =      -392.81828750 eV
  energy  without entropy=     -392.81828750  energy(sigma->0) =     -392.81828750
  in kB      -5.27005    -5.05688    -5.17132    -0.01400     0.04845    -0.06892
  external pressure =       -5.17 kB  Pullay stress =        0.00 kB
 VOLUME and BASIS-vectors are now :
 -----------------------------------------------------------------------------
  energy-cutoff  :      600.00
  volume of cell :      602.77
      direct lattice vectors                 reciprocal lattice vectors
     5.527895682  0.006420598 -0.019194821     0.180899345 -0.005144802 -0.002100753
     0.237276768  8.340544197  0.006077392    -0.000205361  0.119915962 -0.019030300
     0.210860852  2.075330237 13.075039518     0.000265665 -0.000063291  0.076487366
  length of vectors
     5.527932736  8.343920823 13.240397135     0.180984682  0.121416772  0.076487853

VASP's OUTCAR for polymorph S7, relaxed in r2SCAN+D3(BJ)
  FREE ENERGIE OF THE ION-ELECTRON SYSTEM (eV)
  ---------------------------------------------------
  free  energy   TOTEN  =      -405.68137419 eV
  energy  without entropy=     -405.68137419  energy(sigma->0) =     -405.68137419
 Edisp (eV)   -2.83792
  in kB      -4.60180    -4.39450    -4.42462     0.00000     0.00000     0.00893
  external pressure =       -4.47 kB  Pullay stress =        0.00 kB
 VOLUME and BASIS-vectors are now :
 -----------------------------------------------------------------------------
  energy-cutoff  :      600.00
  volume of cell :      608.37
      direct lattice vectors                 reciprocal lattice vectors
     0.000000000 -5.582356756  0.000000000     0.000000000 -0.179135810  0.000000000
    -8.430583382  0.000000000  0.003682774    -0.118627232 -0.000000000 -0.026276791
     2.863650976 -0.000000000-12.928024141    -0.000033793 -0.000000000 -0.077358826
  length of vectors
     5.582356756  8.430584186 13.241386072     0.179135810  0.121502633  0.077358833

VASP's OUTCAR for polymorph S7, relaxed in r2SCAN+D4
  FREE ENERGIE OF THE ION-ELECTRON SYSTEM (eV)
  ---------------------------------------------------
  free  energy   TOTEN  =      -404.87651896 eV
  energy  without entropy=     -404.87651896  energy(sigma->0) =     -404.87651896
  Edisp (eV):   -2.01232
  in kB      -3.64323    -3.27884    -3.42783     0.00000     0.00000     0.01694
  external pressure =       -3.45 kB  Pullay stress =        0.00 kB
 VOLUME and BASIS-vectors are now :
 -----------------------------------------------------------------------------
  energy-cutoff  :      600.00
  volume of cell :      613.46
      direct lattice vectors                 reciprocal lattice vectors
     0.000000000 -5.597747025  0.000000000    -0.000000000 -0.178643300  0.000000000
    -8.469233252  0.000000000 -0.000043894    -0.118074307 -0.000000000 -0.026197979
     2.871030903 -0.000000000-12.939738084     0.000000401  0.000000000 -0.077281228
  length of vectors
     5.597747025  8.469233252 13.254419645     0.178643300  0.120945757  0.077281228

VASP's OUTCAR for polymorph S7, relaxed in r2SCAN+rVV10
  FREE ENERGIE OF THE ION-ELECTRON SYSTEM (eV)
  ---------------------------------------------------
  free  energy   TOTEN  =      -392.85296777 eV
  energy  without entropy=     -392.85296777  energy(sigma->0) =     -392.85296777
  in kB      -5.01541    -5.27737    -5.05712     0.00000     0.00000     0.03332
  external pressure =       -5.12 kB  Pullay stress =        0.00 kB
 VOLUME and BASIS-vectors are now :
 -----------------------------------------------------------------------------
  energy-cutoff  :      600.00
  volume of cell :      605.42
      direct lattice vectors                 reciprocal lattice vectors
    -0.000000000 -5.574414246  0.000000000     0.000000000 -0.179391046  0.000000000
    -8.409978554 -0.000000000  0.013821060    -0.118949187  0.000000000 -0.026055372
     2.829787679  0.000000000-12.918677143    -0.000127258  0.000000000 -0.077435182
  length of vectors
     5.574414246  8.409989911 13.224973249     0.179391046  0.121769420  0.077435286

VASP's OUTCAR for polymorph S24, relaxed in r2SCAN+D3(BJ)
  FREE ENERGIE OF THE ION-ELECTRON SYSTEM (eV)
  ---------------------------------------------------
  free  energy   TOTEN  =      -405.35392910 eV
  energy  without entropy=     -405.35392910  energy(sigma->0) =     -405.35392910
 Edisp (eV)   -2.65925
  in kB      -3.76655    -3.92665    -4.05428     0.00625     0.02190    -0.00908
  external pressure =       -3.92 kB  Pullay stress =        0.00 kB
 VOLUME and BASIS-vectors are now :
 -----------------------------------------------------------------------------
  energy-cutoff  :      600.00
  volume of cell :      646.32
      direct lattice vectors                 reciprocal lattice vectors
     5.605994515 -0.001406421  0.000290201     0.178392571  0.051339457  0.015259891
    -2.801598294  9.735340189 -0.001491090     0.000024206  0.102730150  0.030273888
    -0.008664469 -3.490292109 11.843818560    -0.000004368  0.000011675  0.084435666
  length of vectors
     5.605994699 10.130439468 12.347398598     0.186259264  0.107098051  0.084435667

VASP's OUTCAR for polymorph S24, relaxed in r2SCAN+D4
  FREE ENERGIE OF THE ION-ELECTRON SYSTEM (eV)
  ---------------------------------------------------
  free  energy   TOTEN  =      -404.60297723 eV
  energy  without entropy=     -404.60297723  energy(sigma->0) =     -404.60297723
  Edisp (eV):   -1.88876
  in kB      -3.53472    -3.53919    -3.36031     0.00125     0.01308    -0.00658
  external pressure =       -3.48 kB  Pullay stress =        0.00 kB
 VOLUME and BASIS-vectors are now :
 -----------------------------------------------------------------------------
  energy-cutoff  :      600.00
  volume of cell :      651.41
      direct lattice vectors                 reciprocal lattice vectors
     5.616518797 -0.003236670  0.003140011     0.178067276  0.051207293  0.015139938
    -2.810022058  9.772621454 -0.003733090     0.000042090  0.102350334  0.030214687
    -0.001540800 -3.504319145 11.870660609    -0.000047089  0.000018642  0.084246807
  length of vectors
     5.616520607 10.168597149 12.377109450     0.185901477  0.106717009  0.084246822

VASP's OUTCAR for polymorph S24, relaxed in r2SCAN+rVV10
  FREE ENERGIE OF THE ION-ELECTRON SYSTEM (eV)
  ---------------------------------------------------
  free  energy   TOTEN  =      -392.47281051 eV
  energy  without entropy=     -392.47281051  energy(sigma->0) =     -392.47281051
  in kB      -5.18902    -4.92696    -4.79815     0.00279    -0.05461    -0.00523
  external pressure =       -4.97 kB  Pullay stress =        0.00 kB
 VOLUME and BASIS-vectors are now :
 -----------------------------------------------------------------------------
  energy-cutoff  :      600.00
  volume of cell :      645.38
      direct lattice vectors                 reciprocal lattice vectors
     5.612978513  0.001878632  0.000209906     0.178175212 -0.051504266  0.014870577
     2.807073794  9.718989249  0.028138900    -0.000033348  0.102987826 -0.029992827
     0.008564320  3.448583203 11.841557887    -0.000003079 -0.000243815  0.084519356
  length of vectors
     5.612978831 10.116284254 12.333502854     0.186065122  0.107266319  0.084519707

VASP's OUTCAR for polymorph S32, relaxed in r2SCAN+D3(BJ)
  FREE ENERGIE OF THE ION-ELECTRON SYSTEM (eV)
  ---------------------------------------------------
  free  energy   TOTEN  =      -405.32794993 eV
  energy  without entropy=     -405.32794993  energy(sigma->0) =     -405.32794993
 Edisp (eV)   -2.66023
  in kB      -4.53167    -4.50907    -4.60275     0.03640     0.00425     0.01661
  external pressure =       -4.55 kB  Pullay stress =        0.00 kB
 VOLUME and BASIS-vectors are now :
 -----------------------------------------------------------------------------
  energy-cutoff  :      600.00
  volume of cell :      646.15
      direct lattice vectors                 reciprocal lattice vectors
     5.604794685  0.002320070  0.001591192     0.178392780  0.051194669  0.016542289
    -2.792474328  9.728931135  0.005310303    -0.000051249  0.102754750  0.030695440
    -0.082937598 -3.538784826 11.846147251    -0.000023939 -0.000052939  0.084399650
  length of vectors
     5.604795391 10.121760820 12.363700149     0.186329078  0.107241556  0.084399670

VASP's OUTCAR for polymorph S32, relaxed in r2SCAN+D4
  FREE ENERGIE OF THE ION-ELECTRON SYSTEM (eV)
  ---------------------------------------------------
  free  energy   TOTEN  =      -404.69987326 eV
  energy  without entropy=     -404.69987326  energy(sigma->0) =     -404.69987326
  Edisp (eV):   -1.88215
  in kB      -4.12285    -4.30238    -4.39262    -0.01518     0.00886     0.13210
  external pressure =       -4.27 kB  Pullay stress =        0.00 kB
 VOLUME and BASIS-vectors are now :
 -----------------------------------------------------------------------------
  energy-cutoff  :      600.00
  volume of cell :      653.47
      direct lattice vectors                 reciprocal lattice vectors
     5.643466572 -0.179815906 -0.065618936     0.179216560  0.056628636  0.018591246
    -3.127815860  9.880062288  0.057121160     0.003611142  0.102180432  0.030565735
    -0.110282696 -3.535743823 11.832925976     0.000976405 -0.000179225  0.084465498
  length of vectors
     5.646711835 10.363499684 12.350375857     0.188867711  0.106715253  0.084471332

VASP's OUTCAR for polymorph S32, relaxed in r2SCAN+rVV10
  FREE ENERGIE OF THE ION-ELECTRON SYSTEM (eV)
  ---------------------------------------------------
  free  energy   TOTEN  =      -392.44985559 eV
  energy  without entropy=     -392.44985559  energy(sigma->0) =     -392.44985559
  in kB      -4.74013    -4.62563    -4.72739     0.05898     0.10363     0.01296
  external pressure =       -4.70 kB  Pullay stress =        0.00 kB
 VOLUME and BASIS-vectors are now :
 -----------------------------------------------------------------------------
  energy-cutoff  :      600.00
  volume of cell :      641.79
      direct lattice vectors                 reciprocal lattice vectors
     5.594801464  0.011845052  0.002053003     0.178840836 -0.051302343  0.013982398
     2.782716215  9.714035269  0.049310434    -0.000207269  0.103157175 -0.030331623
     0.072971093  3.479571548 11.833446777    -0.000030164 -0.000420959  0.084630199
  length of vectors
     5.594814380 10.104871214 12.334634391     0.186578355  0.107524198  0.084631252

VASP's OUTCAR for polymorph S43, relaxed in r2SCAN+D3(BJ)
  FREE ENERGIE OF THE ION-ELECTRON SYSTEM (eV)
  ---------------------------------------------------
  free  energy   TOTEN  =      -406.11216550 eV
  energy  without entropy=     -406.11216550  energy(sigma->0) =     -406.11216550
 Edisp (eV)   -3.16985
  in kB      -5.20262    -5.20121    -5.22591     0.00000     0.00000    -0.05003
  external pressure =       -5.21 kB  Pullay stress =        0.00 kB
 VOLUME and BASIS-vectors are now :
 -----------------------------------------------------------------------------
  energy-cutoff  :      600.00
  volume of cell :      544.91
      direct lattice vectors                 reciprocal lattice vectors
     0.000000000 -5.441692758  0.000000000     0.000000000 -0.183766347  0.000000000
    -7.192756813 -0.000000000 -0.003131586    -0.139028301 -0.000000000 -0.001034738
     0.103614950  0.000000000-13.921791840     0.000031273  0.000000000 -0.071829601
  length of vectors
     5.441692758  7.192757495 13.922177419     0.183766347  0.139032152  0.071829608

VASP's OUTCAR for polymorph S43, relaxed in r2SCAN+D4
  FREE ENERGIE OF THE ION-ELECTRON SYSTEM (eV)
  ---------------------------------------------------
  free  energy   TOTEN  =      -405.13555669 eV
  energy  without entropy=     -405.13555669  energy(sigma->0) =     -405.13555669
  Edisp (eV):   -2.17503
  in kB      -4.49200    -4.51639    -4.55080     0.00000     0.00000    -0.06764
  external pressure =       -4.52 kB  Pullay stress =        0.00 kB
 VOLUME and BASIS-vectors are now :
 -----------------------------------------------------------------------------
  energy-cutoff  :      600.00
  volume of cell :      548.55
      direct lattice vectors                 reciprocal lattice vectors
     0.000000000 -5.446253050  0.000000000     0.000000000 -0.183612475  0.000000000
    -7.205587674 -0.000000000 -0.008647298    -0.138780075 -0.000000000 -0.000924990
     0.093166294  0.000000000-13.978118109     0.000085854  0.000000000 -0.071539816
  length of vectors
     5.446253050  7.205592862 13.978428589     0.183612475  0.138783158  0.071539868

VASP's OUTCAR for polymorph S43, relaxed in r2SCAN+rVV10
  FREE ENERGIE OF THE ION-ELECTRON SYSTEM (eV)
  ---------------------------------------------------
  free  energy   TOTEN  =      -393.37749922 eV
  energy  without entropy=     -393.37749922  energy(sigma->0) =     -393.37749922
  in kB      -5.37989    -5.50339    -5.46960     0.00000     0.00000    -0.08939
  external pressure =       -5.45 kB  Pullay stress =        0.00 kB
 VOLUME and BASIS-vectors are now :
 -----------------------------------------------------------------------------
  energy-cutoff  :      600.00
  volume of cell :      541.35
      direct lattice vectors                 reciprocal lattice vectors
     0.000000000 -5.440680879 -0.000000000     0.000000000 -0.183800525  0.000000000
    -7.180487185 -0.000000000  0.013189363    -0.139267867  0.000000000 -0.000844414
     0.084019291  0.000000000-13.857170305    -0.000132556  0.000000000 -0.072165609
  length of vectors
     5.440680879  7.180499299 13.857425017     0.183800525  0.139270427  0.072165731

VASP's OUTCAR for K2CrO4, relaxed in r2SCAN+D3(BJ)
  FREE ENERGIE OF THE ION-ELECTRON SYSTEM (eV)
  ---------------------------------------------------
  free  energy   TOTEN  =      -293.72275923 eV
  energy  without entropy=     -293.72275923  energy(sigma->0) =     -293.72275923
 Edisp (eV)   -2.09021
  in kB      -5.64248    -5.10218    -5.05867     0.00000     0.00000    -0.29186
  external pressure =       -5.27 kB  Pullay stress =        0.00 kB
 VOLUME and BASIS-vectors are now :
 -----------------------------------------------------------------------------
  energy-cutoff  :      600.00
  volume of cell :      452.35
      direct lattice vectors                 reciprocal lattice vectors
     5.828067923  0.000000000 -0.006194911     0.171578707  0.000000000 -0.004461869
     0.000000000  7.578187232  0.000000000     0.000000000  0.131957679  0.000000000
     0.266332103  0.000000000 10.241653356     0.000103784  0.000000000  0.097637786
  length of vectors
     5.828071215  7.578187232 10.245115727     0.171636712  0.131957679  0.097637841

VASP's OUTCAR for K2CrO4, relaxed in r2SCAN+D4
  FREE ENERGIE OF THE ION-ELECTRON SYSTEM (eV)
  ---------------------------------------------------
  free  energy   TOTEN  =      -292.93301137 eV
  energy  without entropy=     -292.93301137  energy(sigma->0) =     -292.93301137
  Edisp (eV):   -1.28230
  in kB      -5.55434    -5.18034    -5.16792     0.00000     0.00000    -0.14720
  external pressure =       -5.30 kB  Pullay stress =        0.00 kB
 VOLUME and BASIS-vectors are now :
 -----------------------------------------------------------------------------
  energy-cutoff  :      600.00
  volume of cell :      457.60
      direct lattice vectors                 reciprocal lattice vectors
     5.857600118  0.000000000  0.000699840     0.170718935  0.000000000 -0.004646596
     0.000000000  7.598088719  0.000000000     0.000000000  0.131612046  0.000000000
     0.279845486  0.000000000 10.281703831    -0.000011620  0.000000000  0.097260461
  length of vectors
     5.857600160  7.598088719 10.285511517     0.170782158  0.131612046  0.097260461

VASP's OUTCAR for K2CrO4, relaxed in r2SCAN+rVV10
  FREE ENERGIE OF THE ION-ELECTRON SYSTEM (eV)
  ---------------------------------------------------
  free  energy   TOTEN  =      -284.64626630 eV
  energy  without entropy=     -284.64626630  energy(sigma->0) =     -284.64626630
  in kB      -6.19367    -5.79224    -5.51200     0.00000     0.00000    -0.50487
  external pressure =       -5.83 kB  Pullay stress =        0.00 kB
 VOLUME and BASIS-vectors are now :
 -----------------------------------------------------------------------------
  energy-cutoff  :      600.00
  volume of cell :      449.83
      direct lattice vectors                 reciprocal lattice vectors
     5.817684523  0.000000000 -0.024107129     0.171867450  0.000000000 -0.005367594
    -0.000000000  7.567608516  0.000000000    -0.000000000  0.132142142  0.000000000
     0.319055228  0.000000000 10.215975985     0.000405564  0.000000000  0.097873233
  length of vectors
     5.817734470  7.567608516 10.220956979     0.171951247  0.132142142  0.097874074

VASP's OUTCAR for PdO, relaxed in r2SCAN+D3(BJ)
  FREE ENERGIE OF THE ION-ELECTRON SYSTEM (eV)
  ---------------------------------------------------
  free  energy   TOTEN  =       -57.98781380 eV
  energy  without entropy=      -57.98393861  energy(sigma->0) =      -57.98587620
 Edisp (eV)   -0.59224
  in kB      -9.00398    -9.00398    -4.87031    -0.00000     0.00000     0.00000
  external pressure =       -7.63 kB  Pullay stress =        0.00 kB
 VOLUME and BASIS-vectors are now :
 -----------------------------------------------------------------------------
  energy-cutoff  :      600.00
  volume of cell :       49.52
      direct lattice vectors                 reciprocal lattice vectors
     3.042426380  0.000000000  0.000000000     0.328685028  0.000000000  0.000000000
     0.000000000  3.042426380  0.000000000     0.000000000  0.328685028  0.000000000
     0.000000000  0.000000000  5.349413196     0.000000000  0.000000000  0.186936392
  length of vectors
     3.042426380  3.042426380  5.349413196     0.328685028  0.328685028  0.186936392

VASP's OUTCAR for PdO, relaxed in r2SCAN+D4
  FREE ENERGIE OF THE ION-ELECTRON SYSTEM (eV)
  ---------------------------------------------------
  free  energy   TOTEN  =       -57.84995718 eV
  energy  without entropy=      -57.84605725  energy(sigma->0) =      -57.84800722
  Edisp (eV):   -0.45313
  in kB      -9.13285    -9.13285    -4.97445    -0.00000     0.00000     0.00000
  external pressure =       -7.75 kB  Pullay stress =        0.00 kB
 VOLUME and BASIS-vectors are now :
 -----------------------------------------------------------------------------
  energy-cutoff  :      600.00
  volume of cell :       49.63
      direct lattice vectors                 reciprocal lattice vectors
     3.045399628  0.000000000  0.000000000     0.328364130  0.000000000  0.000000000
     0.000000000  3.045399628  0.000000000     0.000000000  0.328364130  0.000000000
     0.000000000  0.000000000  5.350992322     0.000000000  0.000000000  0.186881225
  length of vectors
     3.045399628  3.045399628  5.350992322     0.328364130  0.328364130  0.186881225

VASP's OUTCAR for PdO, relaxed in r2SCAN+rVV10
  FREE ENERGIE OF THE ION-ELECTRON SYSTEM (eV)
  ---------------------------------------------------
  free  energy   TOTEN  =       -56.15006092 eV
  energy  without entropy=      -56.14615638  energy(sigma->0) =      -56.14810865
  in kB      -8.58476    -8.58476    -5.49800    -0.00000     0.00000     0.00000
  external pressure =       -7.56 kB  Pullay stress =        0.00 kB
 VOLUME and BASIS-vectors are now :
 -----------------------------------------------------------------------------
  energy-cutoff  :      600.00
  volume of cell :       49.51
      direct lattice vectors                 reciprocal lattice vectors
     3.040464146  0.000000000  0.000000000     0.328897152  0.000000000  0.000000000
     0.000000000  3.040464146  0.000000000     0.000000000  0.328897152  0.000000000
     0.000000000  0.000000000  5.355292175     0.000000000  0.000000000  0.186731175
  length of vectors
     3.040464146  3.040464146  5.355292175     0.328897152  0.328897152  0.186731175
